# Tests for magnetic moments: Y12ZnSn4

Y12ZnSn4 is treated as an alloy, with no charges.

Our DFT code, spin-polarised r²SCAN, polymorph F1 (state F1-1), seeded moments: parallel (some lines and columns)
Crystal: 17 atoms, lattice volume = 489.094 Å³
Starting moments: Σ|m| = 17 μB on 17 of 17 sites
SCF iter   1: F=-73801.143589 eV  dr2=7.38e0  M=3.520 μB ∫|m|=3.521 μB
SCF iter   2: F=-73803.370650 eV  dr2=4.33e0  M=3.080 μB ∫|m|=3.091 μB
SCF iter  11: F=-73805.846716 eV  dr2=5.74e-4  M=1.501 μB ∫|m|=1.949 μB
SCF iter  21: F=-73805.848549 eV  dr2=2.83e-8  M=1.737 μB ∫|m|=2.346 μB
SCF converged after 21 iterations
Magnetization: 1.7365 μB (100.8683 up, 99.1317 down)
Absolute magnetization: 2.3519 μB (∫|ρ↑−ρ↓|, with the PAW one-centre terms)
E sigma→0 (E₀):  -73805.817416 eV

Our DFT code, spin-polarised r²SCAN, polymorph F1 (state F1-1), seeded moments: opposed 1 (some lines and columns)
Crystal: 17 atoms, lattice volume = 489.094 Å³
Starting moments: Σ|m| = 17 μB on 17 of 17 sites
SCF iter   1: F=-73801.081081 eV  dr2=7.47e0  M=-0.204 μB ∫|m|=3.145 μB
SCF iter   2: F=-73803.323511 eV  dr2=4.37e0  M=-0.188 μB ∫|m|=2.725 μB
SCF iter  45: F=-73805.836361 eV  dr2=2.52e-9  M=0.008 μB ∫|m|=0.080 μB
SCF iter  88: F=-73805.836366 eV  dr2=4.54e-11  M=-0.004 μB ∫|m|=0.041 μB
SCF converged after 88 iterations
Magnetization: -0.0042 μB (99.9979 up, 100.0021 down)
Absolute magnetization: 0.0415 μB (∫|ρ↑−ρ↓|, with the PAW one-centre terms)
E sigma→0 (E₀):  -73805.799068 eV

Our DFT code, spin-polarised r²SCAN, polymorph F1 (state F1-1), seeded moments: opposed 2 (some lines and columns)
Crystal: 17 atoms, lattice volume = 489.094 Å³
Starting moments: Σ|m| = 17 μB on 17 of 17 sites
SCF iter   1: F=-73801.099084 eV  dr2=7.44e0  M=0.198 μB ∫|m|=3.293 μB
SCF iter   2: F=-73803.326264 eV  dr2=4.37e0  M=0.213 μB ∫|m|=2.887 μB
SCF iter  46: F=-73805.838265 eV  dr2=2.26e-4  M=0.122 μB ∫|m|=0.889 μB
SCF iter  90: F=-73805.836368 eV  dr2=1.60e-9  M=-0.009 μB ∫|m|=0.091 μB
SCF converged after 90 iterations
Magnetization: -0.0091 μB (99.9954 up, 100.0046 down)
Absolute magnetization: 0.0909 μB (∫|ρ↑−ρ↓|, with the PAW one-centre terms)
E sigma→0 (E₀):  -73805.799076 eV

Our DFT code, spin-polarised r²SCAN, polymorph F1 (state F1-1), seeded moments: after the fixed-moment scan (some lines and columns)
Crystal: 17 atoms, lattice volume = 489.094 Å³
Starting moments: Σ|m| = 0.68 μB on 6 of 17 sites
SCF iter   1: F=-73801.441223 eV  dr2=7.38e0  M=0.204 μB ∫|m|=0.236 μB
SCF iter   2: F=-73803.480439 eV  dr2=4.42e0  M=0.193 μB ∫|m|=0.226 μB
SCF iter  13: F=-73805.837236 eV  dr2=1.55e-5  M=0.340 μB ∫|m|=0.412 μB
SCF iter  25: F=-73805.836366 eV  dr2=2.51e-10  M=-0.003 μB ∫|m|=0.024 μB
SCF converged after 25 iterations
Magnetization: -0.0027 μB (99.9987 up, 100.0013 down)
Absolute magnetization: 0.0239 μB (∫|ρ↑−ρ↓|, with the PAW one-centre terms)
E sigma→0 (E₀):  -73805.799068 eV

Fixed total moments in r²SCAN, polymorph F1 (state F1-1). The parallel start kept small moments, so its end isn't the state with M = 0
M (μB a cell)  E (eV)        above that end (meV a cell)
0.42           -73805.80195  15.47
0.85           -73805.80861  8.81
1.7            -73805.81744  -0.02
3.4            -73805.79741  20.00
6.8            -73805.44084  376.58

Our DFT code, spin-polarised r²SCAN, polymorph F3 (state F3-1), seeded moments: parallel (some lines and columns)
Crystal: 34 atoms, lattice volume = 990.210 Å³
Starting moments: Σ|m| = 34 μB on 34 of 34 sites
SCF iter   1: F=-147494.717815 eV  dr2=1.33e2  M=8.242 μB ∫|m|=8.242 μB
SCF iter   2: F=-147566.197814 eV  dr2=5.36e1  M=7.165 μB ∫|m|=7.169 μB
SCF iter  13: F=-147611.800635 eV  dr2=6.85e-3  M=8.590 μB ∫|m|=9.768 μB
SCF iter  24: F=-147611.839687 eV  dr2=9.00e-7  M=9.997 μB ∫|m|=11.764 μB
SCF converged after 24 iterations
Magnetization: 9.9973 μB (204.9986 up, 195.0014 down)
Absolute magnetization: 11.7887 μB (∫|ρ↑−ρ↓|, with the PAW one-centre terms)
E sigma→0 (E₀):  -147611.786687 eV
